# Thermoelectric transport: BaMgZnCd2O5, polymorph S67

The nominal charges in BaMgZnCd2O5 are Ba +2, Mg +2, Zn +2, Cd +2 and O -2.

Seebeck coefficient from the bands alone at 300 K, by net doping, for S67 with a gap of 2.04 eV, in μV/K (VASP, r²SCAN without spin–orbit coupling; BoltzTraP2; ± is the largest change with a tenth of the k-points left out)
| State | Carriers | 10¹⁸ per cm³ | 10¹⁹ | 10²⁰ | 10¹⁹, with the rate following the density of states |
| --- | --- | --- | --- | --- | --- |
| S67 | holes | +453 | +255 ± 1 | +77 | +241 |
| S67 | electrons | −322 | −128 ± 2 | −26 | −124 |

No power factor or zT
Neither is given for holes and electrons, since their scattering wasn't calculated.
